# A search for the easiest hydrolysis for F1-1: Au5I4Cl

Its self-consistent runs, the preliminary ones and those for corrections included. Energies and band edges depend on the cutoff and k-points, and different programs and functionals share no zero
| Program | Functional | Cutoff (eV) | Cell | Å³/atom | k-points | Energy (eV) | Pressure (GPa) | Largest force (eV/Å) |
| --- | --- | --- | --- | --- | --- | --- | --- | --- |
| VASP | r2scan+rvv10 (spin) | 500 | Au4I4 | 33.309 | 6 | −295.33720 |  | 0.1507 |
| VASP | r2scan+rvv10 | 600 | Au4I4 | 32.504 | 6 | −295.34032 | 0.024 | 0.0066 |
| VASP | r2scan+rvv10 | 600 | Au4I4 | 32.504 | 18 | −295.38506 | −0.116 | 0.0169 |
| VASP | r2scan+rvv10 (spin) | 500 | Au2I2Cl4 | 29.917 | 10 | −173.21513 |  | 0.2661 |
| VASP | r2scan+rvv10 | 600 | Au2I2Cl4 | 29.679 | 7 | −173.25189 | −0.010 | 0.0050 |
| VASP | r2scan+rvv10 | 600 | Au2I2Cl4 | 29.679 | 30 | −173.25302 | 0.044 | 0.0053 |
| VASP | r2scan+rvv10 | 600 | O1H2 | 650.000 | 1 | −15.06426 | −0.002 | 0.0012 |
| VASP | r2scan+rvv10 | 600 | Cl1H1 | 975.000 | 1 | −10.09776 | −0.000 | 0.0006 |
| VASP | r2scan+rvv10 | 600 | Cl1H1 | 975.000 | 1 | −10.09772 | −0.000 | 0.0006 |
| VASP | r2scan+rvv10 (spin) | 500 | H20O24I4 | 9.928 | 7 | −339.11816 |  | 0.5996 |
| VASP | r2scan+rvv10 | 600 | H20O24I4 | 8.872 | 6 | −339.60594 | −0.037 | 0.0200 |
| VASP | r2scan+rvv10 | 600 | H20O24I4 | 8.884 | 7 | −339.60741 | −0.094 | 0.0036 |
| VASP | r2scan+rvv10 | 600 | H20O24I4 | 8.884 | 26 | −339.60862 | −0.147 | 0.0022 |
| VASP | r2scan+rvv10 (spin) | 500 | Au2I4Cl2 | 35.789 | 14 | −209.20492 |  | 0.3148 |
| VASP | r2scan+rvv10 | 600 | Au2I4Cl2 | 33.173 | 14 | −209.29594 | 0.001 | 0.0081 |
| VASP | r2scan+rvv10 | 600 | Au2I4Cl2 | 33.147 | 14 | −209.29592 | −0.006 | 0.0030 |
| VASP | r2scan+rvv10 | 600 | Au2I4Cl2 | 33.147 | 52 | −209.28404 | 0.022 | 0.0329 |
| VASP | r2scan+rvv10 | 600 | Au2I4Cl2 | 33.147 | 42 | −209.28398 | 0.020 | 0.0324 |
